# Ordering by a cluster expansion and Monte Carlo: Si3SnHgSe9

DFT here is VASP in r²SCAN+rVV10.

## The cells

The lattice of Si3SnHgSe9 (F2), in its primitive cell (Å, degrees and fractional coordinates), with the shared sites' fillings Si 0.75, Sn 0.25
P1; a 6.624, b 6.650, c 19.482, α 86.1, β 81.6, γ 60.4
Si/Sn 0.815 0.513 0.063
Si/Sn 0.472 0.174 0.408
Si/Sn 0.902 0.148 0.311
Hg 0.589 0.772 0.245
Hg 0.143 0.799 0.130
Se 0.527 0.424 0.100
Se 0.740 0.859 0.110
Se 0.174 0.190 0.089
Se 0.803 0.171 0.434
Se 0.077 0.816 0.602
Se 0.116 0.513 0.432
Se 0.539 0.187 0.285
Se 0.985 0.420 0.257
Se 0.195 0.781 0.269
Si/Sn 0.079 0.504 0.552
Si/Sn 0.250 0.163 0.966
Si/Sn 0.630 0.170 0.819
Si/Sn 0.299 0.839 0.818
Si/Sn 0.413 0.837 0.552
Se 0.459 0.831 0.431
Se 0.725 0.523 0.602
Se 0.382 0.174 0.596
Se 0.607 0.160 0.938
Se 0.264 0.819 0.938
Se 0.922 0.505 0.942
Se 0.628 0.863 0.766
Se 0.329 0.505 0.773
Se 0.985 0.157 0.772

The last line of VASP's OSZICAR on the fine mesh, in eV for the primitive cell
F2-1, 28 atoms: 1 F= -.46501117E+03 E0= -.46501117E+03  d E =-.981603E-73
O2, 28 atoms: 1 F= -.46494474E+03 E0= -.46494474E+03  d E =-.216552-102
O3, 28 atoms: 1 F= -.46494251E+03 E0= -.46494251E+03  d E =-.103900E-26
O4, 28 atoms: 1 F= -.46485367E+03 E0= -.46485367E+03  d E =-.662687E-51
O5, 28 atoms: 1 F= -.46466786E+03 E0= -.46466786E+03  d E =-.271882E-99
O6, 28 atoms: 1 F= -.46465436E+03 E0= -.46465436E+03  d E =-.124338-103
O7, 28 atoms: 1 F= -.46464970E+03 E0= -.46464970E+03  d E =-.772513E-72
O8, 28 atoms: 1 F= -.46464770E+03 E0= -.46464770E+03  d E =-.769979E-46
O9, 28 atoms: 1 F= -.46463791E+03 E0= -.46463791E+03  d E =-.353908E-70
O10, 28 atoms: 1 F= -.46463741E+03 E0= -.46463741E+03  d E =-.109750-102
O11, 28 atoms: 1 F= -.46460546E+03 E0= -.46460546E+03  d E =-.191041E-18
O12, 28 atoms: 1 F= -.46459771E+03 E0= -.46459771E+03  d E =-.200621E-38
O13, 28 atoms: 1 F= -.46456944E+03 E0= -.46456944E+03  d E =-.818011E-87
O14, 28 atoms: 1 F= -.46456603E+03 E0= -.46456603E+03  d E =-.191879E-12
O15, 28 atoms: 1 F= -.46455846E+03 E0= -.46455846E+03  d E =-.625431E-39
O16, 28 atoms: 1 F= -.46454746E+03 E0= -.46454746E+03  d E =-.506744E-29
O17, 28 atoms: 1 F= -.46431637E+03 E0= -.46431637E+03  d E =-.472857E-93

Orderings in DFT, in meV per atom from the lowest. Those without an earlier name are named O with their rank
| Ordering | Atoms | Space group | Volume (Å³/atom) | Gap in r²SCAN+rVV10 (eV) | DFT | Predicted with it left out |
| --- | --- | --- | --- | --- | --- | --- |
| F2-1 | 28 | P1 | 27.11 | 1.514 | 0.00 | −0.22 |
| O2 | 28 | P1 | 27.25 | 1.565 | 2.37 | 3.26 |
| O3 | 28 | P1 | 27.19 | 1.557 | 2.45 | 3.34 |
| O4 | 28 | P1 | 27.43 | 1.598 | 5.63 | 4.73 |
| O5 | 28 | P1 | 27.11 | 1.645 | 12.26 | 11.71 |
| O6 | 28 | P1 | 27.31 | 1.496 | 12.74 | 13.94 |
| O7 | 28 | P1 | 27.05 | 1.585 | 12.91 | 12.35 |
| O8 | 28 | P1 | 26.97 | 1.539 | 12.98 | 15.01 |
| O9 | 28 | P1 | 27.00 | 1.626 | 13.33 | 14.38 |
| O10 | 28 | P1 | 27.28 | 1.466 | 13.35 | 13.61 |
| O11 | 28 | P1 | 27.21 | 1.300 | 14.49 | 14.37 |
| O12 | 28 | P1 | 27.18 | 1.196 | 14.77 | 14.88 |
| O13 | 28 | P1 | 27.22 | 1.536 | 15.78 | 15.71 |
| O14 | 28 | P1 | 27.31 | 1.639 | 15.90 | 15.06 |
| O15 | 28 | P1 | 27.23 | 1.191 | 16.17 | 16.28 |
| O16 | 28 | P1 | 27.22 | 1.294 | 16.56 | 16.44 |
| O17 | 28 | P1 | 27.07 | 1.582 | 24.81 | 25.37 |

## The lowest new orderings as DFT relaxed them

O2: a 6.710, b 6.748, c 19.705, α 86.9, β 80.6, γ 60.1
Si 0.814 0.506 0.064
Si 0.485 0.170 0.404
Si 0.889 0.150 0.309
Hg 0.580 0.737 0.244
Hg 0.134 0.783 0.127
Se 0.537 0.421 0.106
Se 0.733 0.842 0.112
Se 0.159 0.187 0.086
Se 0.805 0.171 0.428
Se 0.058 0.811 0.602
Se 0.141 0.498 0.436
Se 0.545 0.182 0.286
Se 0.980 0.404 0.260
Se 0.168 0.794 0.268
Si 0.098 0.491 0.553
Si 0.235 0.175 0.968
Sn 0.630 0.189 0.818
Si 0.302 0.861 0.815
Sn 0.427 0.829 0.552
Se 0.478 0.837 0.421
Se 0.763 0.490 0.601
Se 0.394 0.193 0.599
Se 0.576 0.180 0.948
Se 0.253 0.848 0.933
Se 0.913 0.505 0.946
Se 0.635 0.852 0.762
Se 0.304 0.552 0.773
Se 0.015 0.174 0.770
Energy 2.37 meV per atom.

O3: a 6.698, b 6.738, c 19.739, α 85.2, β 79.7, γ 60.3
Si 0.827 0.508 0.064
Si 0.488 0.167 0.405
Si 0.902 0.138 0.308
Hg 0.595 0.735 0.244
Hg 0.150 0.786 0.126
Se 0.549 0.420 0.104
Se 0.748 0.843 0.109
Se 0.177 0.195 0.086
Se 0.810 0.165 0.427
Se 0.067 0.861 0.602
Se 0.145 0.500 0.422
Se 0.561 0.162 0.286
Se 0.993 0.395 0.257
Se 0.183 0.787 0.267
Sn 0.076 0.517 0.552
Si 0.241 0.174 0.968
Si 0.617 0.175 0.817
Sn 0.286 0.843 0.818
Si 0.408 0.856 0.554
Se 0.472 0.840 0.436
Se 0.683 0.543 0.603
Se 0.398 0.160 0.601
Se 0.588 0.170 0.933
Se 0.246 0.842 0.949
Se 0.924 0.506 0.945
Se 0.650 0.869 0.764
Se 0.316 0.482 0.773
Se 0.947 0.191 0.772
Energy 2.45 meV per atom.

O4: a 6.709, b 6.740, c 19.865, α 86.1, β 80.4, γ 60.2
Si 0.817 0.497 0.065
Si 0.487 0.166 0.404
Si 0.900 0.128 0.308
Hg 0.589 0.723 0.248
Hg 0.141 0.771 0.124
Se 0.541 0.410 0.106
Se 0.737 0.831 0.113
Se 0.164 0.177 0.086
Se 0.811 0.161 0.426
Se 0.070 0.868 0.601
Se 0.146 0.502 0.421
Se 0.559 0.152 0.287
Se 0.990 0.384 0.258
Se 0.179 0.778 0.266
Sn 0.079 0.523 0.550
Si 0.237 0.172 0.968
Sn 0.630 0.191 0.820
Si 0.302 0.863 0.816
Si 0.409 0.861 0.553
Se 0.467 0.842 0.436
Se 0.689 0.547 0.600
Se 0.403 0.167 0.598
Se 0.578 0.177 0.949
Se 0.258 0.844 0.933
Se 0.915 0.503 0.948
Se 0.636 0.857 0.764
Se 0.302 0.556 0.775
Se 0.014 0.180 0.773
Energy 5.63 meV per atom.

O5: a 6.676, b 6.720, c 19.703, α 86.6, β 81.5, γ 60.3
Si 0.796 0.526 0.064
Si 0.477 0.173 0.405
Si 0.877 0.158 0.310
Hg 0.566 0.761 0.244
Hg 0.115 0.815 0.130
Se 0.510 0.447 0.098
Se 0.714 0.863 0.112
Se 0.138 0.215 0.096
Se 0.801 0.170 0.429
Se 0.064 0.802 0.603
Se 0.135 0.501 0.437
Se 0.530 0.195 0.287
Se 0.964 0.419 0.263
Se 0.158 0.804 0.270
Si 0.100 0.486 0.554
Sn 0.256 0.171 0.965
Si 0.653 0.163 0.817
Si 0.318 0.828 0.817
Sn 0.428 0.824 0.552
Se 0.468 0.839 0.421
Se 0.767 0.483 0.601
Se 0.400 0.185 0.599
Se 0.636 0.173 0.932
Se 0.271 0.802 0.933
Se 0.893 0.541 0.947
Se 0.636 0.866 0.769
Se 0.368 0.493 0.772
Se 0.009 0.128 0.770
Energy 12.26 meV per atom.

O6: a 6.709, b 6.741, c 19.769, α 86.3, β 80.3, γ 60.2
Si 0.824 0.502 0.062
Si 0.485 0.174 0.400
Si 0.897 0.146 0.306
Hg 0.590 0.745 0.243
Hg 0.145 0.781 0.126
Se 0.546 0.418 0.102
Se 0.745 0.839 0.108
Se 0.171 0.186 0.085
Se 0.806 0.173 0.424
Se 0.035 0.864 0.608
Se 0.143 0.507 0.424
Se 0.556 0.175 0.282
Se 0.988 0.400 0.255
Se 0.180 0.792 0.265
Sn 0.084 0.509 0.554
Si 0.240 0.169 0.966
Si 0.619 0.177 0.823
Si 0.291 0.849 0.823
Sn 0.414 0.848 0.555
Se 0.471 0.845 0.424
Se 0.719 0.497 0.607
Se 0.420 0.183 0.603
Se 0.586 0.166 0.938
Se 0.254 0.836 0.939
Se 0.922 0.499 0.944
Se 0.604 0.889 0.770
Se 0.339 0.513 0.780
Se 0.976 0.147 0.779
Energy 12.74 meV per atom.

O7: a 6.689, b 6.722, c 19.684, α 85.7, β 80.7, γ 60.1
Si 0.838 0.507 0.063
Sn 0.467 0.175 0.409
Si 0.911 0.144 0.308
Hg 0.607 0.752 0.244
Hg 0.160 0.785 0.128
Se 0.560 0.421 0.101
Se 0.759 0.844 0.109
Se 0.188 0.194 0.087
Se 0.833 0.169 0.427
Se 0.074 0.802 0.603
Se 0.083 0.542 0.436
Se 0.572 0.178 0.278
Se 0.004 0.402 0.260
Se 0.199 0.790 0.269
Si 0.054 0.513 0.552
Si 0.251 0.171 0.968
Si 0.617 0.175 0.817
Sn 0.287 0.844 0.819
Si 0.393 0.836 0.552
Se 0.452 0.806 0.435
Se 0.700 0.549 0.603
Se 0.347 0.175 0.592
Se 0.597 0.167 0.933
Se 0.257 0.838 0.949
Se 0.934 0.504 0.944
Se 0.645 0.872 0.763
Se 0.314 0.483 0.773
Se 0.945 0.191 0.771
Energy 12.91 meV per atom.

O8: a 6.689, b 6.699, c 19.665, α 84.6, β 81.2, γ 60.1
Si 0.661 0.506 0.940
Sn 0.356 0.177 0.594
Si 0.938 0.156 0.694
Hg 0.635 0.765 0.759
Hg 0.061 0.782 0.874
Se 0.025 0.417 0.900
Se 0.400 0.846 0.894
Se 0.628 0.190 0.916
Se 0.994 0.173 0.575
Se 0.156 0.813 0.390
Se 0.370 0.544 0.559
Se 0.240 0.194 0.725
Se 0.587 0.416 0.740
Se 0.008 0.799 0.734
Si 0.436 0.503 0.443
Si 0.582 0.169 0.034
Si 0.205 0.176 0.179
Si 0.861 0.848 0.178
Sn 0.779 0.825 0.445
Se 0.736 0.803 0.576
Se 0.774 0.490 0.393
Se 0.433 0.194 0.404
Se 0.241 0.164 0.063
Se 0.905 0.835 0.061
Se 0.566 0.502 0.058
Se 0.511 0.886 0.231
Se 0.152 0.513 0.222
Se 0.879 0.146 0.223
Energy 12.98 meV per atom.

O9: a 6.667, b 6.706, c 19.694, α 85.4, β 81.0, γ 60.3
Si 0.800 0.528 0.066
Si 0.479 0.170 0.407
Si 0.883 0.152 0.312
Hg 0.569 0.758 0.246
Hg 0.122 0.814 0.128
Se 0.517 0.442 0.102
Se 0.717 0.865 0.113
Se 0.143 0.219 0.099
Se 0.803 0.165 0.431
Se 0.109 0.792 0.597
Se 0.135 0.500 0.433
Se 0.537 0.185 0.289
Se 0.967 0.419 0.266
Se 0.160 0.801 0.271
Si 0.096 0.494 0.549
Sn 0.258 0.174 0.968
Si 0.648 0.161 0.813
Sn 0.312 0.823 0.815
Si 0.426 0.833 0.548
Se 0.466 0.836 0.431
Se 0.736 0.535 0.596
Se 0.377 0.163 0.595
Se 0.636 0.176 0.928
Se 0.263 0.804 0.946
Se 0.892 0.543 0.948
Se 0.679 0.846 0.765
Se 0.343 0.463 0.768
Se 0.976 0.172 0.765
Energy 13.33 meV per atom.

O10: a 6.707, b 6.739, c 19.777, α 86.0, β 80.4, γ 60.1
Si 0.392 0.494 0.933
Si 0.059 0.832 0.594
Si 0.349 0.853 0.690
Hg 0.567 0.260 0.754
Hg 0.048 0.221 0.874
Se 0.071 0.583 0.891
Se 0.695 0.155 0.887
Se 0.448 0.808 0.909
Se 0.401 0.833 0.571
Se 0.497 0.199 0.406
Se 0.068 0.501 0.569
Se 0.013 0.825 0.712
Se 0.653 0.591 0.736
Se 0.232 0.206 0.732
Si 0.139 0.498 0.453
Si 0.386 0.828 0.027
Sn 0.623 0.818 0.183
Sn 0.965 0.147 0.184
Si 0.808 0.159 0.454
Se 0.738 0.164 0.571
Se 0.867 0.454 0.406
Se 0.133 0.826 0.407
Se 0.705 0.825 0.054
Se 0.043 0.159 0.054
Se 0.374 0.498 0.051
Se 0.264 0.161 0.244
Se 0.572 0.482 0.229
Se 0.964 0.787 0.231
Energy 13.35 meV per atom.

O11: a 6.703, b 6.733, c 19.704, α 85.7, β 80.3, γ 60.4
Sn 0.795 0.528 0.059
Si 0.482 0.184 0.406
Si 0.884 0.171 0.310
Hg 0.573 0.775 0.244
Hg 0.121 0.808 0.136
Se 0.488 0.428 0.102
Se 0.718 0.893 0.113
Se 0.181 0.173 0.081
Se 0.801 0.190 0.429
Se 0.061 0.806 0.604
Se 0.140 0.509 0.438
Se 0.539 0.206 0.287
Se 0.973 0.427 0.257
Se 0.165 0.813 0.273
Si 0.097 0.491 0.555
Si 0.247 0.155 0.962
Si 0.636 0.158 0.820
Si 0.306 0.829 0.821
Sn 0.427 0.829 0.553
Se 0.479 0.847 0.422
Se 0.763 0.487 0.602
Se 0.390 0.191 0.601
Se 0.600 0.143 0.936
Se 0.264 0.819 0.938
Se 0.947 0.481 0.929
Se 0.617 0.872 0.768
Se 0.361 0.494 0.775
Se 0.994 0.123 0.774
Energy 14.49 meV per atom.

O12: a 6.704, b 6.723, c 19.653, α 85.9, β 80.7, γ 60.5
Sn 0.140 0.467 0.061
Si 0.107 0.822 0.408
Si 0.799 0.836 0.312
Hg 0.177 0.231 0.246
Hg 0.737 0.187 0.136
Se 0.398 0.570 0.108
Se 0.162 0.104 0.114
Se 0.729 0.818 0.084
Se 0.766 0.818 0.431
Se 0.295 0.208 0.598
Se 0.427 0.496 0.434
Se 0.164 0.806 0.290
Se 0.763 0.575 0.260
Se 0.556 0.190 0.275
Si 0.356 0.503 0.550
Si 0.788 0.841 0.965
Si 0.554 0.845 0.815
Sn 0.884 0.177 0.818
Si 0.025 0.164 0.550
Se 0.093 0.157 0.432
Se 0.671 0.461 0.598
Se 0.034 0.834 0.597
Se 0.469 0.851 0.932
Se 0.797 0.176 0.949
Se 0.122 0.514 0.930
Se 0.577 0.149 0.763
Se 0.893 0.537 0.769
Se 0.270 0.832 0.769
Energy 14.77 meV per atom.

O13: a 6.684, b 6.709, c 19.824, α 85.5, β 81.1, γ 60.2
Si 0.837 0.500 0.061
Sn 0.470 0.170 0.407
Si 0.919 0.125 0.304
Hg 0.611 0.733 0.247
Hg 0.163 0.769 0.122
Se 0.562 0.409 0.100
Se 0.759 0.832 0.109
Se 0.187 0.180 0.083
Se 0.842 0.161 0.422
Se 0.048 0.864 0.606
Se 0.091 0.542 0.424
Se 0.579 0.156 0.276
Se 0.010 0.381 0.253
Se 0.204 0.773 0.265
Sn 0.045 0.529 0.553
Si 0.247 0.173 0.966
Si 0.615 0.191 0.823
Si 0.286 0.863 0.822
Si 0.387 0.851 0.557
Se 0.458 0.803 0.442
Se 0.667 0.546 0.610
Se 0.392 0.164 0.593
Se 0.594 0.170 0.938
Se 0.258 0.842 0.938
Se 0.927 0.506 0.944
Se 0.596 0.906 0.770
Se 0.327 0.529 0.781
Se 0.968 0.165 0.778
Energy 15.78 meV per atom.

O14: a 6.673, b 6.714, c 19.860, α 86.6, β 81.9, γ 60.2
Si 0.789 0.522 0.068
Si 0.479 0.167 0.407
Si 0.883 0.140 0.313
Hg 0.568 0.743 0.250
Hg 0.110 0.808 0.129
Se 0.506 0.439 0.102
Se 0.705 0.854 0.119
Se 0.132 0.205 0.098
Se 0.805 0.161 0.430
Se 0.111 0.799 0.594
Se 0.135 0.499 0.432
Se 0.535 0.174 0.290
Se 0.968 0.401 0.265
Se 0.159 0.789 0.270
Si 0.098 0.499 0.547
Sn 0.247 0.174 0.967
Sn 0.664 0.170 0.817
Si 0.328 0.838 0.811
Si 0.428 0.838 0.547
Se 0.464 0.837 0.431
Se 0.740 0.541 0.594
Se 0.382 0.171 0.592
Se 0.621 0.188 0.945
Se 0.265 0.813 0.926
Se 0.880 0.549 0.953
Se 0.667 0.828 0.765
Se 0.335 0.528 0.767
Se 0.044 0.156 0.765
Energy 15.90 meV per atom.

O15: a 6.723, b 6.736, c 19.678, α 81.0, β 87.0, γ 60.1
Si 0.494 0.165 0.941
Si 0.830 0.537 0.592
Sn 0.836 0.099 0.687
Hg 0.218 0.408 0.762
Hg 0.222 0.840 0.881
Se 0.583 0.436 0.899
Se 0.149 0.244 0.898
Se 0.808 0.818 0.917
Se 0.829 0.232 0.556
Se 0.194 0.953 0.394
Se 0.503 0.885 0.561
Se 0.800 0.483 0.711
Se 0.541 0.013 0.740
Se 0.219 0.791 0.741
Si 0.509 0.922 0.444
Si 0.830 0.750 0.036
Si 0.826 0.375 0.180
Si 0.154 0.704 0.180
Sn 0.176 0.590 0.447
Se 0.164 0.547 0.578
Se 0.508 0.254 0.395
Se 0.810 0.628 0.398
Se 0.834 0.406 0.064
Se 0.165 0.736 0.063
Se 0.503 0.068 0.059
Se 0.115 0.394 0.233
Se 0.491 0.654 0.224
Se 0.859 0.020 0.224
Energy 16.17 meV per atom.

O16: a 6.728, b 6.735, c 19.665, α 80.5, β 85.9, γ 60.2
Si 0.492 0.161 0.938
Si 0.832 0.535 0.590
Sn 0.848 0.093 0.685
Hg 0.233 0.401 0.762
Hg 0.221 0.836 0.878
Se 0.583 0.433 0.897
Se 0.149 0.240 0.896
Se 0.803 0.813 0.914
Se 0.833 0.231 0.554
Se 0.205 0.909 0.400
Se 0.503 0.884 0.566
Se 0.819 0.473 0.708
Se 0.553 0.005 0.739
Se 0.230 0.786 0.737
Si 0.498 0.927 0.449
Si 0.828 0.748 0.033
Si 0.826 0.381 0.184
Sn 0.157 0.710 0.183
Si 0.162 0.596 0.450
Se 0.163 0.553 0.567
Se 0.451 0.288 0.401
Se 0.828 0.653 0.402
Se 0.829 0.406 0.067
Se 0.163 0.739 0.052
Se 0.499 0.065 0.057
Se 0.131 0.351 0.238
Se 0.520 0.678 0.229
Se 0.811 0.054 0.229
Energy 16.56 meV per atom.

O17: a 6.664, b 6.699, c 19.739, α 86.0, β 82.3, γ 60.2
Si 0.812 0.519 0.064
Sn 0.459 0.174 0.409
Si 0.897 0.145 0.309
Hg 0.588 0.762 0.245
Hg 0.134 0.804 0.130
Se 0.527 0.439 0.096
Se 0.732 0.854 0.112
Se 0.156 0.206 0.096
Se 0.830 0.164 0.428
Se 0.084 0.796 0.602
Se 0.077 0.539 0.436
Se 0.554 0.184 0.279
Se 0.984 0.407 0.262
Se 0.184 0.792 0.271
Si 0.061 0.508 0.551
Sn 0.266 0.167 0.966
Si 0.650 0.169 0.818
Si 0.316 0.835 0.818
Si 0.400 0.831 0.551
Se 0.449 0.802 0.435
Se 0.712 0.541 0.602
Se 0.360 0.169 0.591
Se 0.646 0.168 0.932
Se 0.278 0.800 0.933
Se 0.902 0.539 0.947
Se 0.629 0.877 0.769
Se 0.360 0.502 0.773
Se 0.001 0.138 0.771
Energy 24.81 meV per atom.

## Every temperature

Canonical Monte Carlo (mchammer), cooling 16 boxes of 6×6×6 cells with 1728 shared sites, for about 156 kept sweeps at each temperature. Energies are from the lowest ordering in DFT, and ± is the standard error over the boxes. Vibrations are left out. The random limit has 15.91 meV per atom (± 2.63 over refits, for its height over the lowest ordering's fitted energy), and an entropy of 0.1607 k per atom, from which the rest is integrated. Its error grows on cooling, and can take it below zero
| T (K) | Energy (meV/atom) | Heat capacity (k per shared site) | Entropy (k/atom) | Free energy (meV/atom) |
| --- | --- | --- | --- | --- |
| 40000 | 15.59 ± 0.01 | 0.000 ± 0.000 | 0.1606 | −538.06 |
| 16000 | 15.18 ± 0.01 | 0.002 ± 0.000 | 0.1604 | −205.99 |
| 9000 | 14.63 ± 0.01 | 0.005 ± 0.000 | 0.1599 | −109.35 |
| 6000 | 14.05 ± 0.01 | 0.012 ± 0.001 | 0.1589 | −68.12 |
| 4000 | 13.15 ± 0.01 | 0.026 ± 0.001 | 0.1567 | −40.88 |
| 3000 | 12.28 ± 0.01 | 0.046 ± 0.002 | 0.1538 | −27.48 |
| 2400 | 11.48 ± 0.01 | 0.065 ± 0.003 | 0.1503 | −19.61 |
| 2000 | 10.66 ± 0.02 | 0.098 ± 0.005 | 0.1460 | −14.50 |
| 1700 | 9.82 ± 0.01 | 0.127 ± 0.005 | 0.1407 | −10.79 |
| 1450 | 8.87 ± 0.02 | 0.158 ± 0.007 | 0.1336 | −7.83 |
| 1200 | 7.55 ± 0.02 | 0.253 ± 0.009 | 0.1220 | −5.06 |
| 1050 | 6.44 ± 0.01 | 0.317 ± 0.009 | 0.1105 | −3.55 |
| 983 | 5.82 ± 0.01 | 0.401 ± 0.014 | 0.1034 | −2.93 |
| 945 | 5.47 ± 0.01 | 0.407 ± 0.011 | 0.0991 | −2.60 |
| 900 | 5.01 ± 0.01 | 0.412 ± 0.010 | 0.0934 | −2.23 |
| 870 | 4.68 ± 0.01 | 0.460 ± 0.009 | 0.0890 | −1.99 |
| 832 | 4.22 ± 0.01 | 0.490 ± 0.014 | 0.0827 | −1.71 |
| 780 | 3.60 ± 0.01 | 0.488 ± 0.015 | 0.0737 | −1.36 |
| 756 | 3.30 ± 0.01 | 0.494 ± 0.017 | 0.0693 | −1.21 |
| 718 | 2.82 ± 0.01 | 0.483 ± 0.010 | 0.0617 | −1.00 |
| 680 | 2.37 ± 0.01 | 0.497 ± 0.021 | 0.0542 | −0.81 |
| 643 | 1.94 ± 0.01 | 0.480 ± 0.014 | 0.0467 | −0.65 |
| 600 | 1.47 ± 0.01 | 0.439 ± 0.019 | 0.0380 | −0.49 |
| 520 | 0.77 ± 0.02 | 0.268 ± 0.034 | 0.0234 | −0.27 |
| 450 | 0.31 ± 0.02 | 0.098 ± 0.009 | 0.0123 | −0.16 |
| 390 | 0.12 ± 0.01 | 0.050 ± 0.008 | 0.0069 | −0.11 |
| 340 | 0.00 ± 0.01 | 0.019 ± 0.004 | 0.0031 | −0.09 |
| 300 | −0.05 ± 0.01 | 0.011 ± 0.004 | 0.0014 | −0.08 |
| 260 | −0.07 ± 0.01 | 0.005 ± 0.002 | 0.0005 | −0.08 |
| 225 | −0.08 ± 0.01 | 0.003 ± 0.002 | 0.0002 | −0.08 |
| 195 | −0.08 ± 0.00 | 0.003 ± 0.002 | −0.0001 | −0.08 |
| 170 | −0.09 ± 0.00 | 0.000 ± 0.000 | −0.0005 | −0.08 |
| 145 | −0.09 ± 0.00 | 0.000 ± 0.000 | −0.0005 | −0.08 |
| 125 | −0.09 ± 0.00 | 0.000 ± 0.000 | −0.0005 | −0.08 |
| 105 | −0.09 ± 0.00 | 0.000 ± 0.000 | −0.0005 | −0.08 |
| 90 | −0.09 ± 0.00 | 0.000 ± 0.000 | −0.0005 | −0.08 |
| 75 | −0.09 ± 0.00 | 0.000 ± 0.000 | −0.0005 | −0.08 |
| 62 | −0.09 ± 0.00 | 0.000 ± 0.000 | −0.0005 | −0.09 |
| 50 | −0.09 ± 0.00 | 0.000 ± 0.000 | −0.0005 | −0.09 |
| 40 | −0.09 ± 0.00 | 0.000 ± 0.000 | −0.0005 | −0.09 |

Order of Si/Sn in those boxes. α is the Warren–Cowley parameter of a shell, with its number of neighbours: negative where unlike neighbours are commoner than by chance. The strongest wave's share of the occupations' variance, and the correlation beyond a quarter of the box along each axis (a root mean square), are near 0 without long-range order. Both leave out the order that comes from each element's preference for kinds of site, which the next table has, so they are also 0 in a crystal that is fully ordered in that way
| T (K) | α at 3.11 Å (0.5) | α at 3.56 Å (1) | α at 3.84 Å (1.5) | α at 4.58 Å (0.5) | α at 5.24 Å (1.5) | Strongest wave | Far along a | Far along b | Far along c |
| --- | --- | --- | --- | --- | --- | --- | --- | --- | --- |
| 40000 | 0.025 | −0.004 | −0.025 | 0.015 | −0.001 | 0.020 | 0.03 | 0.03 | 0.03 |
| 16000 | 0.068 | −0.010 | −0.060 | 0.044 | −0.008 | 0.020 | 0.03 | 0.03 | 0.03 |
| 9000 | 0.121 | −0.016 | −0.101 | 0.067 | −0.005 | 0.020 | 0.03 | 0.03 | 0.03 |
| 6000 | 0.181 | −0.027 | −0.141 | 0.126 | −0.010 | 0.019 | 0.03 | 0.02 | 0.02 |
| 4000 | 0.259 | −0.045 | −0.214 | 0.182 | −0.018 | 0.019 | 0.03 | 0.03 | 0.03 |
| 3000 | 0.342 | −0.057 | −0.281 | 0.246 | −0.023 | 0.020 | 0.03 | 0.03 | 0.03 |
| 2400 | 0.408 | −0.081 | −0.346 | 0.303 | −0.025 | 0.019 | 0.03 | 0.03 | 0.03 |
| 2000 | 0.477 | −0.097 | −0.411 | 0.362 | −0.035 | 0.019 | 0.03 | 0.03 | 0.03 |
| 1700 | 0.548 | −0.118 | −0.482 | 0.431 | −0.037 | 0.019 | 0.03 | 0.03 | 0.02 |
| 1450 | 0.609 | −0.143 | −0.569 | 0.501 | −0.037 | 0.019 | 0.03 | 0.02 | 0.02 |
| 1200 | 0.697 | −0.172 | −0.689 | 0.593 | −0.038 | 0.018 | 0.02 | 0.02 | 0.02 |
| 1050 | 0.752 | −0.197 | −0.805 | 0.664 | −0.031 | 0.017 | 0.02 | 0.02 | 0.02 |
| 983 | 0.781 | −0.211 | −0.876 | 0.700 | −0.024 | 0.016 | 0.02 | 0.02 | 0.02 |
| 945 | 0.798 | −0.219 | −0.917 | 0.721 | −0.019 | 0.015 | 0.02 | 0.02 | 0.02 |
| 900 | 0.817 | −0.228 | −0.970 | 0.747 | −0.012 | 0.014 | 0.02 | 0.02 | 0.02 |
| 870 | 0.830 | −0.234 | −1.011 | 0.763 | −0.006 | 0.013 | 0.02 | 0.02 | 0.02 |
| 832 | 0.848 | −0.243 | −1.068 | 0.788 | 0.003 | 0.012 | 0.02 | 0.02 | 0.02 |
| 780 | 0.870 | −0.255 | −1.147 | 0.817 | 0.017 | 0.011 | 0.01 | 0.01 | 0.01 |
| 756 | 0.881 | −0.260 | −1.185 | 0.832 | 0.024 | 0.010 | 0.01 | 0.01 | 0.01 |
| 718 | 0.897 | −0.270 | −1.251 | 0.856 | 0.035 | 0.008 | 0.01 | 0.01 | 0.01 |
| 680 | 0.913 | −0.279 | −1.312 | 0.879 | 0.047 | 0.007 | 0.01 | 0.01 | 0.01 |
| 643 | 0.928 | −0.288 | −1.372 | 0.899 | 0.058 | 0.006 | 0.01 | 0.01 | 0.01 |
| 600 | 0.944 | −0.297 | −1.438 | 0.921 | 0.071 | 0.004 | 0.01 | 0.01 | 0.01 |
| 520 | 0.967 | −0.313 | −1.539 | 0.957 | 0.090 | 0.002 | 0.00 | 0.00 | 0.00 |
| 450 | 0.984 | −0.323 | −1.607 | 0.979 | 0.101 | 0.001 | 0.00 | 0.00 | 0.00 |
| 390 | 0.991 | −0.329 | −1.636 | 0.990 | 0.106 | 0.000 | 0.00 | 0.00 | 0.00 |
| 340 | 0.996 | −0.331 | −1.653 | 0.996 | 0.109 | 0.000 | 0.00 | 0.00 | 0.00 |
| 300 | 0.998 | −0.332 | −1.661 | 0.998 | 0.110 | 0.000 | 0.00 | 0.00 | 0.00 |
| 260 | 0.999 | −0.333 | −1.664 | 0.999 | 0.111 | 0.000 | 0.00 | 0.00 | 0.00 |
| 225 | 1.000 | −0.333 | −1.665 | 1.000 | 0.111 | 0.000 | 0.00 | 0.00 | 0.00 |
| 195 | 1.000 | −0.333 | −1.666 | 1.000 | 0.111 | 0.000 | 0.00 | 0.00 | 0.00 |
| 170 | 1.000 | −0.333 | −1.667 | 1.000 | 0.111 | 0.000 | 0.00 | 0.00 | 0.00 |
| 145 | 1.000 | −0.333 | −1.667 | 1.000 | 0.111 | 0.000 | 0.00 | 0.00 | 0.00 |
| 125 | 1.000 | −0.333 | −1.667 | 1.000 | 0.111 | 0.000 | 0.00 | 0.00 | 0.00 |
| 105 | 1.000 | −0.333 | −1.667 | 1.000 | 0.111 | 0.000 | 0.00 | 0.00 | 0.00 |
| 90 | 1.000 | −0.333 | −1.667 | 1.000 | 0.111 | 0.000 | 0.00 | 0.00 | 0.00 |
| 75 | 1.000 | −0.333 | −1.667 | 1.000 | 0.111 | 0.000 | 0.00 | 0.00 | 0.00 |
| 62 | 1.000 | −0.333 | −1.667 | 1.000 | 0.111 | 0.000 | 0.00 | 0.00 | 0.00 |
| 50 | 1.000 | −0.333 | −1.667 | 1.000 | 0.111 | 0.000 | 0.00 | 0.00 | 0.00 |
| 40 | 1.000 | −0.333 | −1.667 | 1.000 | 0.111 | 0.000 | 0.00 | 0.00 | 0.00 |

The three sizes side by side, as 4×4×2 / 6×6×2 / 6×6×6 cells, with about 2667 / 1175 / 156 kept sweeps at each temperature. A larger box whose energy stays above a smaller one's may have fallen out of equilibrium, and its entropy is then too high
| T (K) | Energy (meV/atom) | Heat capacity (k per shared site) | Strongest wave of Si/Sn |
| --- | --- | --- | --- |
| 40000 | 15.59 / 15.60 / 15.59 | 0.00 / 0.00 / 0.00 | 0.10 / 0.05 / 0.02 |
| 16000 | 15.16 / 15.16 / 15.18 | 0.00 / 0.00 / 0.00 | 0.10 / 0.05 / 0.02 |
| 9000 | 14.61 / 14.63 / 14.63 | 0.01 / 0.01 / 0.01 | 0.10 / 0.05 / 0.02 |
| 6000 | 14.01 / 14.03 / 14.05 | 0.01 / 0.01 / 0.01 | 0.10 / 0.05 / 0.02 |
| 4000 | 13.12 / 13.13 / 13.15 | 0.03 / 0.03 / 0.03 | 0.10 / 0.05 / 0.02 |
| 3000 | 12.26 / 12.28 / 12.28 | 0.05 / 0.05 / 0.05 | 0.10 / 0.05 / 0.02 |
| 2400 | 11.41 / 11.45 / 11.48 | 0.07 / 0.07 / 0.06 | 0.10 / 0.05 / 0.02 |
| 2000 | 10.60 / 10.64 / 10.66 | 0.10 / 0.09 / 0.10 | 0.10 / 0.05 / 0.02 |
| 1700 | 9.78 / 9.81 / 9.82 | 0.13 / 0.13 / 0.13 | 0.10 / 0.05 / 0.02 |
| 1450 | 8.83 / 8.87 / 8.87 | 0.18 / 0.17 / 0.16 | 0.09 / 0.05 / 0.02 |
| 1200 | 7.48 / 7.54 / 7.55 | 0.27 / 0.27 / 0.25 | 0.09 / 0.05 / 0.02 |
| 1050 | 6.40 / 6.42 / 6.44 | 0.35 / 0.34 / 0.32 | 0.08 / 0.04 / 0.02 |
| 983 | 5.78 / 5.82 / 5.82 | 0.40 / 0.40 / 0.40 | 0.07 / 0.04 / 0.02 |
| 945 | 5.40 / 5.44 / 5.47 | 0.41 / 0.42 / 0.41 | 0.07 / 0.04 / 0.01 |
| 900 | 4.91 / 4.98 / 5.01 | 0.44 / 0.44 / 0.41 | 0.06 / 0.03 / 0.01 |
| 870 | 4.61 / 4.64 / 4.68 | 0.47 / 0.47 / 0.46 | 0.06 / 0.03 / 0.01 |
| 832 | 4.17 / 4.20 / 4.22 | 0.50 / 0.47 / 0.49 | 0.06 / 0.03 / 0.01 |
| 780 | 3.48 / 3.56 / 3.60 | 0.50 / 0.49 / 0.49 | 0.05 / 0.03 / 0.01 |
| 756 | 3.25 / 3.27 / 3.30 | 0.49 / 0.52 / 0.49 | 0.04 / 0.02 / 0.01 |
| 718 | 2.72 / 2.78 / 2.82 | 0.52 / 0.49 / 0.48 | 0.04 / 0.02 / 0.01 |
| 680 | 2.28 / 2.33 / 2.37 | 0.47 / 0.49 / 0.50 | 0.03 / 0.02 / 0.01 |
| 643 | 1.84 / 1.90 / 1.94 | 0.47 / 0.46 / 0.48 | 0.02 / 0.01 / 0.01 |
| 600 | 1.35 / 1.43 / 1.47 | 0.41 / 0.40 / 0.44 | 0.02 / 0.01 / 0.00 |
| 520 | 0.64 / 0.72 / 0.77 | 0.31 / 0.29 / 0.27 | 0.01 / 0.00 / 0.00 |
| 450 | 0.18 / 0.29 / 0.31 | 0.20 / 0.19 / 0.10 | 0.00 / 0.00 / 0.00 |
| 390 | −0.01 / 0.04 / 0.12 | 0.08 / 0.10 / 0.05 | 0.00 / 0.00 / 0.00 |
| 340 | −0.07 / −0.04 / 0.00 | 0.02 / 0.04 / 0.02 | 0.00 / 0.00 / 0.00 |
| 300 | −0.08 / −0.09 / −0.05 | 0.01 / 0.00 / 0.01 | 0.00 / 0.00 / 0.00 |
| 260 | −0.09 / −0.09 / −0.07 | 0.00 / 0.00 / 0.00 | 0.00 / 0.00 / 0.00 |
| 225 | −0.09 / −0.09 / −0.08 | 0.00 / 0.00 / 0.00 | 0.00 / 0.00 / 0.00 |
| 195 | −0.09 / −0.09 / −0.08 | 0.00 / 0.00 / 0.00 | 0.00 / 0.00 / 0.00 |
| 170 | −0.09 / −0.09 / −0.09 | 0.00 / 0.00 / 0.00 | 0.00 / 0.00 / 0.00 |
| 145 | −0.09 / −0.09 / −0.09 | 0.00 / 0.00 / 0.00 | 0.00 / 0.00 / 0.00 |
| 125 | −0.09 / −0.09 / −0.09 | 0.00 / 0.00 / 0.00 | 0.00 / 0.00 / 0.00 |
| 105 | −0.09 / −0.09 / −0.09 | 0.00 / 0.00 / 0.00 | 0.00 / 0.00 / 0.00 |
| 90 | −0.09 / −0.09 / −0.09 | 0.00 / 0.00 / 0.00 | 0.00 / 0.00 / 0.00 |
| 75 | −0.09 / −0.09 / −0.09 | 0.00 / 0.00 / 0.00 | 0.00 / 0.00 / 0.00 |
| 62 | −0.09 / −0.09 / −0.09 | 0.00 / 0.00 / 0.00 | 0.00 / 0.00 / 0.00 |
| 50 | −0.09 / −0.09 / −0.09 | 0.00 / 0.00 / 0.00 | 0.00 / 0.00 / 0.00 |
| 40 | −0.09 / −0.09 / −0.09 | 0.00 / 0.00 / 0.00 | 0.00 / 0.00 / 0.00 |
